# A pull to the peak of the stress for F1-1: SrLi2ThO4

Its self-consistent runs, the preliminary ones and those for corrections included. Energies and band edges depend on the cutoff and k-points, and different programs and functionals share no zero. A gap that is reported also takes in k-points off these meshes
| Program | Functional | Cutoff (eV) | Cell | Å³/atom | k-points | Energy (eV) | Band edges on its mesh (eV) | Pressure (GPa) | Largest force (eV/Å) |
| --- | --- | --- | --- | --- | --- | --- | --- | --- | --- |
| Our DFT code | r2scan+rvv10 | 500 | Li4Sr2Th2O8 | 12.834 | 26 | −38983.81767 | 8.1947 12.7550 | 0.002 | 0.0059 |
| Our DFT code | r2scan+rvv10 | 500 | Li4Sr2Th2O8 | 12.834 | 101 | −38983.81769 | 8.1948 12.7550 | 0.002 | 0.0059 |
| Our DFT code | r2scan+rvv10 | 500 | Li4Sr2Th2O8 | 12.890 | 42 | −38983.80819 | 8.1520 12.6883 | −0.602 | 0.0025 |
| Our DFT code | r2scan+rvv10 | 500 | Li4Sr2Th2O8 | 13.020 | 42 | −38983.79495 | 8.0201 12.5280 | −1.600 | 0.0020 |
| Our DFT code | r2scan+rvv10 | 500 | Li4Sr2Th2O8 | 13.020 | 42 | −38983.79514 | 8.0342 12.5175 | −1.543 | 0.0011 |
| Our DFT code | r2scan+rvv10 | 500 | Li4Sr2Th2O8 | 12.890 | 42 | −38983.79874 | 8.1574 12.6871 | −0.382 | 0.0010 |
| Our DFT code | r2scan+rvv10 | 500 | Li4Sr2Th2O8 | 12.890 | 42 | −38983.79950 | 8.1546 12.6736 | −0.445 | 0.0012 |
| Our DFT code | r2scan+rvv10 | 500 | Li4Sr2Th2O8 | 12.890 | 42 | −38983.80201 | 8.1279 12.6752 | −0.589 | 0.0013 |
| Our DFT code | r2scan+rvv10 | 500 | Li4Sr2Th2O8 | 12.857 | 42 | −38983.80903 | 8.1811 12.7342 | −0.433 | 0.0007 |
| Our DFT code | r2scan+rvv10 | 500 | Li4Sr2Th2O8 | 12.859 | 42 | −38983.80904 | 8.1794 12.7317 | −0.452 | 0.0014 |
| Our DFT code | r2scan+rvv10 | 500 | Li4Sr2Th2O8 | 12.922 | 42 | −38983.68374 | 8.1449 12.6722 | −1.551 | 0.0014 |
| Our DFT code | r2scan+rvv10 | 500 | Li4Sr2Th2O8 | 12.943 | 42 | −38983.68466 | 8.1308 12.6466 | −1.670 | 0.0019 |
| Our DFT code | r2scan+rvv10 | 500 | Li4Sr2Th2O8 | 12.951 | 42 | −38983.68471 | 8.1238 12.6360 | −1.726 | 0.0021 |
| Our DFT code | r2scan+rvv10 | 500 | Li4Sr2Th2O8 | 13.051 | 42 | −38983.40385 | 7.9422 12.4452 | −1.946 | 0.0064 |
| Our DFT code | r2scan+rvv10 | 500 | Li4Sr2Th2O8 | 13.057 | 42 | −38983.45584 | 7.8552 12.4172 | −1.359 | 0.0068 |
| Our DFT code | r2scan+rvv10 | 500 | Li4Sr2Th2O8 | 13.151 | 42 | −38983.47129 | 7.7197 12.2705 | −1.490 | 0.0110 |
| Our DFT code | r2scan+rvv10 | 500 | Li4Sr2Th2O8 | 13.147 | 42 | −38983.47212 | 7.7298 12.2736 | −1.397 | 0.0089 |
| Our DFT code | r2scan+rvv10 | 500 | Li4Sr2Th2O8 | 13.147 | 42 | −38983.47221 | 7.7312 12.2721 | −1.392 | 0.0039 |
| Our DFT code | r2scan+rvv10 | 500 | Li4Sr2Th2O8 | 12.907 | 42 | −38983.76483 | 8.1503 12.6825 | −1.137 | 0.0016 |
| Our DFT code | r2scan+rvv10 | 500 | Li4Sr2Th2O8 | 12.903 | 42 | −38983.76486 | 8.1524 12.6865 | −1.115 | 0.0017 |
| Our DFT code | r2scan+rvv10 | 500 | Li4Sr2Th2O8 | 13.054 | 42 | −38983.55252 | 7.8944 12.4186 | −1.814 | 0.0118 |
| Our DFT code | r2scan+rvv10 | 500 | Li4Sr2Th2O8 | 12.940 | 42 | −38983.56233 | 7.9835 12.5717 | −0.926 | 0.0054 |
| Our DFT code | r2scan+rvv10 | 500 | Li4Sr2Th2O8 | 12.966 | 42 | −38983.56320 | 7.9593 12.5372 | −1.125 | 0.0077 |
| Our DFT code | r2scan+rvv10 | 500 | Li4Sr2Th2O8 | 12.968 | 42 | −38983.56321 | 7.9576 12.5350 | −1.145 | 0.0075 |
| Our DFT code | r2scan+rvv10 | 500 | Li4Sr2Th2O8 | 12.928 | 42 | −38983.72910 | 8.1375 12.6622 | −1.429 | 0.0078 |
| Our DFT code | r2scan+rvv10 | 500 | Li4Sr2Th2O8 | 12.981 | 42 | −38983.61278 | 8.1055 12.6023 | −2.066 | 0.0091 |
| Our DFT code | r2scan+rvv10 | 500 | Li4Sr2Th2O8 | 12.990 | 42 | −38983.61286 | 8.0966 12.5901 | −2.124 | 0.0038 |
